# Phonons of F1-1 in DFT: Zr2Ti2Mn3Fe2Sn3F44

Calculated with VASP (r²SCAN+rVV10) and phonopy.

## The displacements

| Run | Atom | Displacement (Å) | Energy above the undisplaced cell (meV) | Restoring force over displacement (eV/Å²) | Electronic steps |
| --- | --- | --- | --- | --- | --- |
| 1 | F 1 | 0.0200 0.0000 0.0000 | 0.71 | 3.490 | 29 |
| 2 | F 1 | 0.0086 0.0181 −0.0000 | 0.80 | 4.611 | 26 |
| 3 | F 1 | 0.0029 0.0033 0.0195 | 5.84 | 30.211 | 27 |
| 4 | F 2 | 0.0200 0.0000 0.0000 | 0.72 | 3.286 | 29 |
| 5 | F 2 | 0.0086 0.0181 −0.0000 | 0.82 | 2.893 | 29 |
| 6 | F 2 | 0.0029 0.0033 0.0195 | 5.33 | 24.786 | 26 |
| 7 | F 3 | 0.0200 0.0000 0.0000 | 0.70 | 3.192 | 29 |
| 8 | F 3 | 0.0086 0.0181 −0.0000 | 0.82 | 3.146 | 29 |
| 9 | F 3 | 0.0029 0.0033 0.0195 | 3.22 | 16.036 | 29 |
| 10 | F 4 | 0.0200 0.0000 0.0000 | 3.45 | 16.943 | 29 |
| 11 | F 4 | 0.0086 0.0181 −0.0000 | 1.02 | 4.861 | 29 |
| 12 | F 4 | 0.0029 0.0033 0.0195 | 0.71 | 4.336 | 29 |
| 13 | F 5 | 0.0200 0.0000 0.0000 | 0.70 | 3.723 | 27 |
| 14 | F 5 | 0.0086 0.0181 −0.0000 | 0.69 | 4.304 | 29 |
| 15 | F 5 | 0.0029 0.0033 0.0195 | 4.00 | 20.667 | 28 |
| 16 | F 6 | 0.0200 0.0000 0.0000 | 0.58 | 2.786 | 29 |
| 17 | F 6 | 0.0086 0.0181 −0.0000 | 2.75 | 13.526 | 29 |
| 18 | F 6 | 0.0029 0.0033 0.0195 | 1.01 | 4.800 | 29 |
| 19 | F 7 | 0.0200 0.0000 0.0000 | 3.18 | 16.188 | 29 |
| 20 | F 7 | 0.0086 0.0181 −0.0000 | 1.11 | 5.921 | 29 |
| 21 | F 7 | 0.0029 0.0033 0.0195 | 0.44 | 2.808 | 28 |
| 22 | F 8 | 0.0200 0.0000 0.0000 | 1.05 | 4.613 | 29 |
| 23 | F 8 | 0.0086 0.0181 −0.0000 | 3.57 | 17.477 | 27 |
| 24 | F 8 | 0.0029 0.0033 0.0195 | 0.39 | 3.195 | 26 |
| 25 | F 9 | 0.0200 0.0000 0.0000 | 1.02 | 4.934 | 29 |
| 26 | F 9 | 0.0086 0.0181 −0.0000 | 1.34 | 6.676 | 29 |
| 27 | F 9 | 0.0029 0.0033 0.0195 | 2.98 | 14.999 | 29 |
| 28 | F 10 | 0.0200 0.0000 0.0000 | 0.58 | 2.973 | 29 |
| 29 | F 10 | 0.0086 0.0181 −0.0000 | 0.69 | 3.073 | 27 |
| 30 | F 10 | 0.0029 0.0033 0.0195 | 3.61 | 18.173 | 28 |
| 31 | F 11 | 0.0200 0.0000 0.0000 | 3.22 | 15.636 | 29 |
| 32 | F 11 | 0.0086 0.0181 −0.0000 | 1.40 | 7.324 | 26 |
| 33 | F 11 | 0.0029 0.0033 0.0195 | 0.71 | 3.521 | 29 |
| 34 | F 12 | 0.0200 0.0000 0.0000 | 0.67 | 2.686 | 29 |
| 35 | F 12 | 0.0086 0.0181 −0.0000 | 0.98 | 3.312 | 29 |
| 36 | F 12 | 0.0029 0.0033 0.0195 | 4.54 | 24.063 | 29 |
| 37 | F 13 | 0.0200 0.0000 0.0000 | 0.07 | 2.544 | 29 |
| 38 | F 13 | 0.0086 0.0181 −0.0000 | 0.49 | 3.053 | 29 |
| 39 | F 13 | 0.0029 0.0033 0.0195 | 5.02 | 25.583 | 29 |
| 40 | F 14 | 0.0200 0.0000 0.0000 | 0.68 | 3.561 | 29 |
| 41 | F 14 | 0.0086 0.0181 −0.0000 | 2.51 | 12.436 | 29 |
| 42 | F 14 | 0.0029 0.0033 0.0195 | 0.98 | 4.826 | 29 |
| 43 | F 15 | 0.0200 0.0000 0.0000 | 3.91 | 19.390 | 26 |
| 44 | F 15 | 0.0086 0.0181 −0.0000 | 1.21 | 5.773 | 29 |
| 45 | F 15 | 0.0029 0.0033 0.0195 | 0.69 | 3.800 | 29 |
| 46 | F 16 | 0.0200 0.0000 0.0000 | 2.02 | 10.262 | 26 |
| 47 | F 16 | 0.0086 0.0181 −0.0000 | 1.39 | 6.904 | 29 |
| 48 | F 16 | 0.0029 0.0033 0.0195 | 1.33 | 7.220 | 25 |
| 49 | F 17 | 0.0200 0.0000 0.0000 | 0.56 | 2.887 | 26 |
| 50 | F 17 | 0.0086 0.0181 −0.0000 | 2.53 | 13.071 | 29 |
| 51 | F 17 | 0.0029 0.0033 0.0195 | 0.58 | 3.186 | 29 |
| 52 | F 18 | 0.0200 0.0000 0.0000 | 1.26 | 6.482 | 29 |
| 53 | F 18 | 0.0086 0.0181 −0.0000 | 2.29 | 11.722 | 29 |
| 54 | F 18 | 0.0029 0.0033 0.0195 | 2.44 | 12.902 | 29 |
| 55 | F 19 | 0.0200 0.0000 0.0000 | 1.14 | 5.590 | 28 |
| 56 | F 19 | 0.0086 0.0181 −0.0000 | 2.69 | 12.689 | 27 |
| 57 | F 19 | 0.0029 0.0033 0.0195 | 0.90 | 4.127 | 29 |
| 58 | F 20 | 0.0200 0.0000 0.0000 | 0.95 | 4.712 | 29 |
| 59 | F 20 | 0.0086 0.0181 −0.0000 | 2.73 | 14.029 | 28 |
| 60 | F 20 | 0.0029 0.0033 0.0195 | 0.97 | 4.959 | 29 |
| 61 | F 21 | 0.0200 0.0000 0.0000 | 3.00 | 15.153 | 29 |
| 62 | F 21 | 0.0086 0.0181 −0.0000 | 1.32 | 6.353 | 29 |
| 63 | F 21 | 0.0029 0.0033 0.0195 | 0.85 | 4.315 | 29 |
| 64 | F 22 | 0.0200 0.0000 0.0000 | 3.34 | 18.007 | 28 |
| 65 | F 22 | 0.0086 0.0181 −0.0000 | 1.28 | 6.838 | 28 |
| 66 | F 22 | 0.0029 0.0033 0.0195 | 0.77 | 3.316 | 29 |
| 67 | F 23 | 0.0200 0.0000 0.0000 | 0.34 | 2.276 | 26 |
| 68 | F 23 | 0.0086 0.0181 −0.0000 | 0.23 | 2.670 | 29 |
| 69 | F 23 | 0.0029 0.0033 0.0195 | 5.07 | 26.310 | 29 |
| 70 | F 24 | 0.0200 0.0000 0.0000 | 0.46 | 2.552 | 29 |
| 71 | F 24 | 0.0086 0.0181 −0.0000 | 0.57 | 2.913 | 29 |
| 72 | F 24 | 0.0029 0.0033 0.0195 | 5.36 | 26.067 | 29 |
| 73 | F 25 | 0.0200 0.0000 0.0000 | 0.77 | 4.142 | 29 |
| 74 | F 25 | 0.0086 0.0181 −0.0000 | 2.47 | 12.336 | 29 |
| 75 | F 25 | 0.0029 0.0033 0.0195 | 0.71 | 3.745 | 27 |
| 76 | F 26 | 0.0200 0.0000 0.0000 | 3.53 | 18.094 | 27 |
| 77 | F 26 | 0.0086 0.0181 −0.0000 | 1.14 | 5.479 | 29 |
| 78 | F 26 | 0.0029 0.0033 0.0195 | 0.86 | 3.613 | 26 |
| 79 | F 27 | 0.0200 0.0000 0.0000 | 2.32 | 11.187 | 28 |
| 80 | F 27 | 0.0086 0.0181 −0.0000 | 2.25 | 11.204 | 29 |
| 81 | F 27 | 0.0029 0.0033 0.0195 | 0.58 | 3.431 | 29 |
| 82 | F 28 | 0.0200 0.0000 0.0000 | 0.37 | 2.086 | 27 |
| 83 | F 28 | 0.0086 0.0181 −0.0000 | 1.78 | 8.962 | 28 |
| 84 | F 28 | 0.0029 0.0033 0.0195 | 0.97 | 3.222 | 29 |
| 85 | F 29 | 0.0200 0.0000 0.0000 | 0.55 | 3.510 | 29 |
| 86 | F 29 | 0.0086 0.0181 −0.0000 | 0.80 | 4.290 | 27 |
| 87 | F 29 | 0.0029 0.0033 0.0195 | 3.40 | 16.899 | 29 |
| 88 | F 30 | 0.0200 0.0000 0.0000 | 0.96 | 4.584 | 29 |
| 89 | F 30 | 0.0086 0.0181 −0.0000 | 2.57 | 13.152 | 27 |
| 90 | F 30 | 0.0029 0.0033 0.0195 | 1.12 | 5.781 | 29 |
| 91 | F 31 | 0.0200 0.0000 0.0000 | 1.01 | 4.957 | 29 |
| 92 | F 31 | 0.0086 0.0181 −0.0000 | 2.48 | 12.749 | 29 |
| 93 | F 31 | 0.0029 0.0033 0.0195 | 0.93 | 4.421 | 29 |
| 94 | F 32 | 0.0200 0.0000 0.0000 | 2.87 | 14.666 | 29 |
| 95 | F 32 | 0.0086 0.0181 −0.0000 | 0.92 | 4.883 | 26 |
| 96 | F 32 | 0.0029 0.0033 0.0195 | 0.54 | 2.994 | 27 |
| 97 | F 33 | 0.0200 0.0000 0.0000 | 2.59 | 12.881 | 28 |
| 98 | F 33 | 0.0086 0.0181 −0.0000 | 2.02 | 10.096 | 28 |
| 99 | F 33 | 0.0029 0.0033 0.0195 | 1.13 | 4.565 | 28 |
| 100 | F 34 | 0.0200 0.0000 0.0000 | 0.43 | 2.917 | 27 |
| 101 | F 34 | 0.0086 0.0181 −0.0000 | 0.68 | 2.605 | 29 |
| 102 | F 34 | 0.0029 0.0033 0.0195 | 4.92 | 25.580 | 29 |
| 103 | F 35 | 0.0200 0.0000 0.0000 | 0.76 | 3.193 | 29 |
| 104 | F 35 | 0.0086 0.0181 −0.0000 | 0.52 | 3.270 | 29 |
| 105 | F 35 | 0.0029 0.0033 0.0195 | 5.83 | 27.806 | 29 |
| 106 | F 36 | 0.0200 0.0000 0.0000 | 1.25 | 6.223 | 29 |
| 107 | F 36 | 0.0086 0.0181 −0.0000 | 2.62 | 12.987 | 26 |
| 108 | F 36 | 0.0029 0.0033 0.0195 | 2.92 | 14.535 | 29 |
| 109 | F 37 | 0.0200 0.0000 0.0000 | 3.39 | 17.086 | 29 |
| 110 | F 37 | 0.0086 0.0181 −0.0000 | 1.04 | 4.973 | 29 |
| 111 | F 37 | 0.0029 0.0033 0.0195 | 0.71 | 3.486 | 29 |
| 112 | F 38 | 0.0200 0.0000 0.0000 | 0.73 | 2.965 | 28 |
| 113 | F 38 | 0.0086 0.0181 −0.0000 | 0.75 | 2.882 | 29 |
| 114 | F 38 | 0.0029 0.0033 0.0195 | 3.51 | 17.315 | 29 |
| 115 | F 39 | 0.0200 0.0000 0.0000 | 0.47 | 2.673 | 26 |
| 116 | F 39 | 0.0086 0.0181 −0.0000 | 2.95 | 14.356 | 29 |
| 117 | F 39 | 0.0029 0.0033 0.0195 | 0.74 | 4.158 | 26 |
| 118 | F 40 | 0.0200 0.0000 0.0000 | 0.99 | 5.063 | 29 |
| 119 | F 40 | 0.0086 0.0181 −0.0000 | 2.44 | 12.699 | 29 |
| 120 | F 40 | 0.0029 0.0033 0.0195 | 2.32 | 11.847 | 26 |
| 121 | F 41 | 0.0200 0.0000 0.0000 | 1.06 | 5.299 | 29 |
| 122 | F 41 | 0.0086 0.0181 −0.0000 | 3.94 | 20.305 | 29 |
| 123 | F 41 | 0.0029 0.0033 0.0195 | 0.90 | 3.912 | 26 |
| 124 | F 42 | 0.0200 0.0000 0.0000 | 0.64 | 3.435 | 29 |
| 125 | F 42 | 0.0086 0.0181 −0.0000 | 0.58 | 4.037 | 29 |
| 126 | F 42 | 0.0029 0.0033 0.0195 | 3.57 | 18.015 | 29 |
| 127 | F 43 | 0.0200 0.0000 0.0000 | 2.51 | 12.555 | 29 |
| 128 | F 43 | 0.0086 0.0181 −0.0000 | 2.11 | 10.839 | 29 |
| 129 | F 43 | 0.0029 0.0033 0.0195 | 0.83 | 4.276 | 29 |
| 130 | F 44 | 0.0200 0.0000 0.0000 | 3.47 | 16.247 | 27 |
| 131 | F 44 | 0.0086 0.0181 −0.0000 | 1.46 | 6.673 | 27 |
| 132 | F 44 | 0.0029 0.0033 0.0195 | 0.71 | 3.998 | 29 |
| 133 | Ti 45 | 0.0200 0.0000 0.0000 | 5.93 | 28.887 | 29 |
| 134 | Ti 45 | 0.0086 0.0181 −0.0000 | 4.93 | 24.502 | 26 |
| 135 | Ti 45 | 0.0029 0.0033 0.0195 | 7.53 | 37.513 | 27 |
| 136 | Ti 46 | 0.0200 0.0000 0.0000 | 5.67 | 28.695 | 29 |
| 137 | Ti 46 | 0.0086 0.0181 −0.0000 | 4.72 | 23.813 | 29 |
| 138 | Ti 46 | 0.0029 0.0033 0.0195 | 7.76 | 38.800 | 29 |
| 139 | Mn 47 | 0.0200 0.0000 0.0000 | 5.74 | 28.558 | 29 |
| 140 | Mn 47 | 0.0086 0.0181 −0.0000 | 6.38 | 31.219 | 28 |
| 141 | Mn 47 | 0.0029 0.0033 0.0195 | 9.15 | 43.978 | 27 |
| 142 | Mn 48 | 0.0200 0.0000 0.0000 | 3.24 | 16.704 | 29 |
| 143 | Mn 48 | 0.0086 0.0181 −0.0000 | 3.24 | 15.810 | 29 |
| 144 | Mn 48 | 0.0029 0.0033 0.0195 | 8.19 | 42.694 | 28 |
| 145 | Mn 49 | 0.0200 0.0000 0.0000 | 3.71 | 17.924 | 28 |
| 146 | Mn 49 | 0.0086 0.0181 −0.0000 | 3.17 | 15.889 | 26 |
| 147 | Mn 49 | 0.0029 0.0033 0.0195 | 7.96 | 40.282 | 29 |
| 148 | Fe 50 | 0.0200 0.0000 0.0000 | 3.33 | 16.810 | 29 |
| 149 | Fe 50 | 0.0086 0.0181 −0.0000 | 3.67 | 19.632 | 27 |
| 150 | Fe 50 | 0.0029 0.0033 0.0195 | 3.38 | 17.959 | 29 |
| 151 | Fe 51 | 0.0200 0.0000 0.0000 | 3.34 | 17.100 | 27 |
| 152 | Fe 51 | 0.0086 0.0181 −0.0000 | 4.18 | 21.258 | 29 |
| 153 | Fe 51 | 0.0029 0.0033 0.0195 | 3.43 | 17.784 | 26 |
| 154 | Zr 52 | 0.0200 0.0000 0.0000 | 5.35 | 26.724 | 29 |
| 155 | Zr 52 | 0.0086 0.0181 −0.0000 | 5.59 | 27.619 | 29 |
| 156 | Zr 52 | 0.0029 0.0033 0.0195 | 6.15 | 30.094 | 29 |
| 157 | Zr 53 | 0.0200 0.0000 0.0000 | 5.25 | 26.004 | 29 |
| 158 | Zr 53 | 0.0086 0.0181 −0.0000 | 5.19 | 25.620 | 29 |
| 159 | Zr 53 | 0.0029 0.0033 0.0195 | 5.32 | 26.396 | 29 |
| 160 | Sn 54 | 0.0200 0.0000 0.0000 | 4.59 | 22.946 | 29 |
| 161 | Sn 54 | 0.0086 0.0181 −0.0000 | 6.57 | 32.699 | 25 |
| 162 | Sn 54 | 0.0029 0.0033 0.0195 | 8.26 | 41.587 | 25 |
| 163 | Sn 55 | 0.0200 0.0000 0.0000 | 5.01 | 24.534 | 29 |
| 164 | Sn 55 | 0.0086 0.0181 −0.0000 | 3.03 | 15.570 | 29 |
| 165 | Sn 55 | 0.0029 0.0033 0.0195 | 9.02 | 43.925 | 28 |
| 166 | Sn 56 | 0.0200 0.0000 0.0000 | 4.41 | 21.112 | 28 |
| 167 | Sn 56 | 0.0086 0.0181 −0.0000 | 3.14 | 16.755 | 29 |
| 168 | Sn 56 | 0.0029 0.0033 0.0195 | 7.99 | 38.341 | 26 |
| 169 | F 1 | −0.0200 −0.0000 −0.0000 | 0.66 | 3.518 | 26 |
| 170 | F 1 | −0.0086 −0.0181 0.0000 | 1.05 | 4.758 | 28 |
| 171 | F 1 | −0.0029 −0.0033 −0.0195 | 5.56 | 26.789 | 28 |
| 172 | F 2 | −0.0200 −0.0000 −0.0000 | 0.60 | 3.295 | 29 |
| 173 | F 2 | −0.0086 −0.0181 0.0000 | 0.36 | 2.983 | 29 |
| 174 | F 2 | −0.0029 −0.0033 −0.0195 | 5.17 | 27.825 | 28 |
| 175 | F 3 | −0.0200 −0.0000 −0.0000 | 0.58 | 3.155 | 27 |
| 176 | F 3 | −0.0086 −0.0181 0.0000 | 0.44 | 3.149 | 29 |
| 177 | F 3 | −0.0029 −0.0033 −0.0195 | 3.26 | 16.597 | 29 |
| 178 | F 4 | −0.0200 −0.0000 −0.0000 | 3.15 | 16.002 | 29 |
| 179 | F 4 | −0.0086 −0.0181 0.0000 | 0.93 | 4.841 | 29 |
| 180 | F 4 | −0.0029 −0.0033 −0.0195 | 1.05 | 4.425 | 29 |
| 181 | F 5 | −0.0200 −0.0000 −0.0000 | 0.80 | 3.679 | 29 |
| 182 | F 5 | −0.0086 −0.0181 0.0000 | 1.03 | 4.286 | 29 |
| 183 | F 5 | −0.0029 −0.0033 −0.0195 | 4.48 | 21.679 | 29 |
| 184 | F 6 | −0.0200 −0.0000 −0.0000 | 0.54 | 2.791 | 29 |
| 185 | F 6 | −0.0086 −0.0181 0.0000 | 2.67 | 13.593 | 29 |
| 186 | F 6 | −0.0029 −0.0033 −0.0195 | 0.90 | 4.783 | 29 |
| 187 | F 7 | −0.0200 −0.0000 −0.0000 | 3.14 | 16.140 | 28 |
| 188 | F 7 | −0.0086 −0.0181 0.0000 | 1.21 | 5.815 | 29 |
| 189 | F 7 | −0.0029 −0.0033 −0.0195 | 0.68 | 2.812 | 28 |
| 190 | F 8 | −0.0200 −0.0000 −0.0000 | 0.79 | 4.553 | 26 |
| 191 | F 8 | −0.0086 −0.0181 0.0000 | 3.65 | 18.525 | 29 |
| 192 | F 8 | −0.0029 −0.0033 −0.0195 | 0.88 | 3.132 | 29 |
| 193 | F 9 | −0.0200 −0.0000 −0.0000 | 0.95 | 5.004 | 26 |
| 194 | F 9 | −0.0086 −0.0181 0.0000 | 1.34 | 6.653 | 27 |
| 195 | F 9 | −0.0029 −0.0033 −0.0195 | 2.92 | 14.498 | 28 |
| 196 | F 10 | −0.0200 −0.0000 −0.0000 | 0.62 | 3.042 | 29 |
| 197 | F 10 | −0.0086 −0.0181 0.0000 | 0.54 | 3.146 | 29 |
| 198 | F 10 | −0.0029 −0.0033 −0.0195 | 3.50 | 17.724 | 26 |
| 199 | F 11 | −0.0200 −0.0000 −0.0000 | 3.11 | 15.957 | 29 |
| 200 | F 11 | −0.0086 −0.0181 0.0000 | 1.47 | 7.297 | 26 |
| 201 | F 11 | −0.0029 −0.0033 −0.0195 | 0.68 | 3.433 | 29 |
| 202 | F 12 | −0.0200 −0.0000 −0.0000 | 0.41 | 2.680 | 29 |
| 203 | F 12 | −0.0086 −0.0181 0.0000 | 0.35 | 3.342 | 29 |
| 204 | F 12 | −0.0029 −0.0033 −0.0195 | 4.62 | 21.726 | 28 |
| 205 | F 13 | −0.0200 −0.0000 −0.0000 | 0.97 | 2.593 | 28 |
| 206 | F 13 | −0.0086 −0.0181 0.0000 | 0.74 | 3.095 | 29 |
| 207 | F 13 | −0.0029 −0.0033 −0.0195 | 5.77 | 28.340 | 28 |
| 208 | F 14 | −0.0200 −0.0000 −0.0000 | 0.74 | 3.531 | 29 |
| 209 | F 14 | −0.0086 −0.0181 0.0000 | 2.45 | 12.600 | 29 |
| 210 | F 14 | −0.0029 −0.0033 −0.0195 | 0.96 | 4.813 | 29 |
| 211 | F 15 | −0.0200 −0.0000 −0.0000 | 3.64 | 18.431 | 29 |
| 212 | F 15 | −0.0086 −0.0181 0.0000 | 1.11 | 5.766 | 28 |
| 213 | F 15 | −0.0029 −0.0033 −0.0195 | 0.84 | 3.806 | 29 |
| 214 | F 16 | −0.0200 −0.0000 −0.0000 | 1.99 | 10.060 | 25 |
| 215 | F 16 | −0.0086 −0.0181 0.0000 | 1.40 | 7.012 | 28 |
| 216 | F 16 | −0.0029 −0.0033 −0.0195 | 1.55 | 7.248 | 29 |
| 217 | F 17 | −0.0200 −0.0000 −0.0000 | 0.58 | 2.912 | 28 |
| 218 | F 17 | −0.0086 −0.0181 0.0000 | 2.88 | 13.931 | 26 |
| 219 | F 17 | −0.0029 −0.0033 −0.0195 | 0.72 | 3.241 | 27 |
| 220 | F 18 | −0.0200 −0.0000 −0.0000 | 1.33 | 6.437 | 29 |
| 221 | F 18 | −0.0086 −0.0181 0.0000 | 2.50 | 12.194 | 28 |
| 222 | F 18 | −0.0029 −0.0033 −0.0195 | 2.84 | 13.485 | 29 |
| 223 | F 19 | −0.0200 −0.0000 −0.0000 | 1.10 | 5.531 | 29 |
| 224 | F 19 | −0.0086 −0.0181 0.0000 | 2.38 | 12.692 | 28 |
| 225 | F 19 | −0.0029 −0.0033 −0.0195 | 0.74 | 4.018 | 29 |
| 226 | F 20 | −0.0200 −0.0000 −0.0000 | 0.95 | 4.759 | 29 |
| 227 | F 20 | −0.0086 −0.0181 0.0000 | 2.72 | 13.452 | 28 |
| 228 | F 20 | −0.0029 −0.0033 −0.0195 | 1.01 | 4.947 | 29 |
| 229 | F 21 | −0.0200 −0.0000 −0.0000 | 3.08 | 15.296 | 29 |
| 230 | F 21 | −0.0086 −0.0181 0.0000 | 1.20 | 6.367 | 26 |
| 231 | F 21 | −0.0029 −0.0033 −0.0195 | 0.85 | 4.166 | 29 |
| 232 | F 22 | −0.0200 −0.0000 −0.0000 | 3.75 | 17.907 | 27 |
| 233 | F 22 | −0.0086 −0.0181 0.0000 | 1.48 | 7.001 | 26 |
| 234 | F 22 | −0.0029 −0.0033 −0.0195 | 0.58 | 3.448 | 29 |
| 235 | F 23 | −0.0200 −0.0000 −0.0000 | 0.58 | 2.288 | 27 |
| 236 | F 23 | −0.0086 −0.0181 0.0000 | 0.84 | 2.646 | 29 |
| 237 | F 23 | −0.0029 −0.0033 −0.0195 | 4.95 | 23.784 | 29 |
| 238 | F 24 | −0.0200 −0.0000 −0.0000 | 0.53 | 2.482 | 26 |
| 239 | F 24 | −0.0086 −0.0181 0.0000 | 0.59 | 2.875 | 29 |
| 240 | F 24 | −0.0029 −0.0033 −0.0195 | 5.61 | 28.908 | 26 |
| 241 | F 25 | −0.0200 −0.0000 −0.0000 | 0.89 | 4.161 | 29 |
| 242 | F 25 | −0.0086 −0.0181 0.0000 | 2.50 | 12.614 | 27 |
| 243 | F 25 | −0.0029 −0.0033 −0.0195 | 0.81 | 3.788 | 29 |
| 244 | F 26 | −0.0200 −0.0000 −0.0000 | 3.92 | 19.181 | 27 |
| 245 | F 26 | −0.0086 −0.0181 0.0000 | 1.05 | 5.532 | 26 |
| 246 | F 26 | −0.0029 −0.0033 −0.0195 | 0.55 | 3.568 | 29 |
| 247 | F 27 | −0.0200 −0.0000 −0.0000 | 2.22 | 11.447 | 29 |
| 248 | F 27 | −0.0086 −0.0181 0.0000 | 2.15 | 10.731 | 29 |
| 249 | F 27 | −0.0029 −0.0033 −0.0195 | 0.79 | 3.355 | 27 |
| 250 | F 28 | −0.0200 −0.0000 −0.0000 | 0.49 | 2.126 | 29 |
| 251 | F 28 | −0.0086 −0.0181 0.0000 | 1.83 | 8.995 | 29 |
| 252 | F 28 | −0.0029 −0.0033 −0.0195 | 0.32 | 3.197 | 27 |
| 253 | F 29 | −0.0200 −0.0000 −0.0000 | 0.85 | 3.495 | 29 |
| 254 | F 29 | −0.0086 −0.0181 0.0000 | 0.90 | 4.237 | 29 |
| 255 | F 29 | −0.0029 −0.0033 −0.0195 | 3.45 | 17.694 | 29 |
| 256 | F 30 | −0.0200 −0.0000 −0.0000 | 0.88 | 4.594 | 29 |
| 257 | F 30 | −0.0086 −0.0181 0.0000 | 2.77 | 13.716 | 27 |
| 258 | F 30 | −0.0029 −0.0033 −0.0195 | 1.20 | 5.775 | 29 |
| 259 | F 31 | −0.0200 −0.0000 −0.0000 | 0.97 | 4.920 | 26 |
| 260 | F 31 | −0.0086 −0.0181 0.0000 | 2.68 | 13.372 | 28 |
| 261 | F 31 | −0.0029 −0.0033 −0.0195 | 0.84 | 4.447 | 29 |
| 262 | F 32 | −0.0200 −0.0000 −0.0000 | 2.86 | 14.676 | 29 |
| 263 | F 32 | −0.0086 −0.0181 0.0000 | 0.99 | 4.935 | 29 |
| 264 | F 32 | −0.0029 −0.0033 −0.0195 | 0.64 | 2.944 | 29 |
| 265 | F 33 | −0.0200 −0.0000 −0.0000 | 2.46 | 12.314 | 29 |
| 266 | F 33 | −0.0086 −0.0181 0.0000 | 2.11 | 10.404 | 29 |
| 267 | F 33 | −0.0029 −0.0033 −0.0195 | 0.73 | 4.654 | 29 |
| 268 | F 34 | −0.0200 −0.0000 −0.0000 | 0.74 | 2.862 | 26 |
| 269 | F 34 | −0.0086 −0.0181 0.0000 | 0.36 | 2.606 | 29 |
| 270 | F 34 | −0.0029 −0.0033 −0.0195 | 4.82 | 23.079 | 29 |
| 271 | F 35 | −0.0200 −0.0000 −0.0000 | 0.49 | 3.175 | 26 |
| 272 | F 35 | −0.0086 −0.0181 0.0000 | 0.78 | 3.230 | 29 |
| 273 | F 35 | −0.0029 −0.0033 −0.0195 | 5.94 | 31.061 | 28 |
| 274 | F 36 | −0.0200 −0.0000 −0.0000 | 1.22 | 6.294 | 26 |
| 275 | F 36 | −0.0086 −0.0181 0.0000 | 2.72 | 13.721 | 27 |
| 276 | F 36 | −0.0029 −0.0033 −0.0195 | 3.09 | 15.467 | 29 |
| 277 | F 37 | −0.0200 −0.0000 −0.0000 | 3.64 | 17.985 | 26 |
| 278 | F 37 | −0.0086 −0.0181 0.0000 | 0.95 | 4.960 | 29 |
| 279 | F 37 | −0.0029 −0.0033 −0.0195 | 0.69 | 3.474 | 29 |
| 280 | F 38 | −0.0200 −0.0000 −0.0000 | 0.47 | 3.010 | 29 |
| 281 | F 38 | −0.0086 −0.0181 0.0000 | 0.41 | 2.880 | 29 |
| 282 | F 38 | −0.0029 −0.0033 −0.0195 | 3.58 | 18.190 | 29 |
| 283 | F 39 | −0.0200 −0.0000 −0.0000 | 0.59 | 2.699 | 29 |
| 284 | F 39 | −0.0086 −0.0181 0.0000 | 2.59 | 13.508 | 25 |
| 285 | F 39 | −0.0029 −0.0033 −0.0195 | 0.91 | 4.184 | 29 |
| 286 | F 40 | −0.0200 −0.0000 −0.0000 | 1.05 | 5.159 | 29 |
| 287 | F 40 | −0.0086 −0.0181 0.0000 | 2.55 | 12.215 | 29 |
| 288 | F 40 | −0.0029 −0.0033 −0.0195 | 2.38 | 11.766 | 29 |
| 289 | F 41 | −0.0200 −0.0000 −0.0000 | 1.07 | 5.427 | 26 |
| 290 | F 41 | −0.0086 −0.0181 0.0000 | 3.89 | 18.981 | 26 |
| 291 | F 41 | −0.0029 −0.0033 −0.0195 | 0.63 | 3.933 | 29 |
| 292 | F 42 | −0.0200 −0.0000 −0.0000 | 0.72 | 3.392 | 29 |
| 293 | F 42 | −0.0086 −0.0181 0.0000 | 1.03 | 3.984 | 29 |
| 294 | F 42 | −0.0029 −0.0033 −0.0195 | 3.59 | 17.729 | 27 |
| 295 | F 43 | −0.0200 −0.0000 −0.0000 | 2.50 | 12.537 | 29 |
| 296 | F 43 | −0.0086 −0.0181 0.0000 | 2.13 | 10.503 | 26 |
| 297 | F 43 | −0.0029 −0.0033 −0.0195 | 0.87 | 4.215 | 29 |
| 298 | F 44 | −0.0200 −0.0000 −0.0000 | 3.02 | 16.576 | 27 |
| 299 | F 44 | −0.0086 −0.0181 0.0000 | 1.17 | 6.491 | 28 |
| 300 | F 44 | −0.0029 −0.0033 −0.0195 | 0.87 | 3.837 | 29 |
| 301 | Ti 45 | −0.0200 −0.0000 −0.0000 | 5.56 | 28.600 | 29 |
| 302 | Ti 45 | −0.0086 −0.0181 0.0000 | 4.96 | 25.013 | 29 |
| 303 | Ti 45 | −0.0029 −0.0033 −0.0195 | 7.04 | 35.263 | 29 |
| 304 | Ti 46 | −0.0200 −0.0000 −0.0000 | 5.82 | 28.778 | 28 |
| 305 | Ti 46 | −0.0086 −0.0181 0.0000 | 4.69 | 23.182 | 29 |
| 306 | Ti 46 | −0.0029 −0.0033 −0.0195 | 7.39 | 36.861 | 27 |
| 307 | Mn 47 | −0.0200 −0.0000 −0.0000 | 5.56 | 28.208 | 29 |
| 308 | Mn 47 | −0.0086 −0.0181 0.0000 | 6.02 | 30.980 | 26 |
| 309 | Mn 47 | −0.0029 −0.0033 −0.0195 | 8.82 | 45.902 | 29 |
| 310 | Mn 48 | −0.0200 −0.0000 −0.0000 | 3.55 | 17.337 | 25 |
| 311 | Mn 48 | −0.0086 −0.0181 0.0000 | 3.09 | 15.846 | 29 |
| 312 | Mn 48 | −0.0029 −0.0033 −0.0195 | 8.56 | 40.970 | 29 |
| 313 | Mn 49 | −0.0200 −0.0000 −0.0000 | 3.53 | 18.119 | 29 |
| 314 | Mn 49 | −0.0086 −0.0181 0.0000 | 3.24 | 16.334 | 26 |
| 315 | Mn 49 | −0.0029 −0.0033 −0.0195 | 7.71 | 38.274 | 26 |
| 316 | Fe 50 | −0.0200 −0.0000 −0.0000 | 3.36 | 17.048 | 29 |
| 317 | Fe 50 | −0.0086 −0.0181 0.0000 | 3.96 | 18.915 | 25 |
| 318 | Fe 50 | −0.0029 −0.0033 −0.0195 | 3.55 | 16.505 | 29 |
| 319 | Fe 51 | −0.0200 −0.0000 −0.0000 | 3.33 | 17.196 | 29 |
| 320 | Fe 51 | −0.0086 −0.0181 0.0000 | 4.06 | 20.421 | 29 |
| 321 | Fe 51 | −0.0029 −0.0033 −0.0195 | 3.33 | 17.065 | 29 |
| 322 | Zr 52 | −0.0200 −0.0000 −0.0000 | 5.32 | 26.674 | 29 |
| 323 | Zr 52 | −0.0086 −0.0181 0.0000 | 5.36 | 27.115 | 28 |
| 324 | Zr 52 | −0.0029 −0.0033 −0.0195 | 5.78 | 29.559 | 29 |
| 325 | Zr 53 | −0.0200 −0.0000 −0.0000 | 5.16 | 26.104 | 29 |
| 326 | Zr 53 | −0.0086 −0.0181 0.0000 | 5.03 | 25.552 | 29 |
| 327 | Zr 53 | −0.0029 −0.0033 −0.0195 | 5.23 | 26.460 | 29 |
| 328 | Sn 54 | −0.0200 −0.0000 −0.0000 | 4.60 | 23.009 | 29 |
| 329 | Sn 54 | −0.0086 −0.0181 0.0000 | 6.52 | 32.989 | 29 |
| 330 | Sn 54 | −0.0029 −0.0033 −0.0195 | 8.59 | 42.844 | 29 |
| 331 | Sn 55 | −0.0200 −0.0000 −0.0000 | 4.81 | 24.545 | 28 |
| 332 | Sn 55 | −0.0086 −0.0181 0.0000 | 3.19 | 15.444 | 29 |
| 333 | Sn 55 | −0.0029 −0.0033 −0.0195 | 8.63 | 44.314 | 29 |
| 334 | Sn 56 | −0.0200 −0.0000 −0.0000 | 4.02 | 21.009 | 29 |
| 335 | Sn 56 | −0.0086 −0.0181 0.0000 | 3.55 | 16.611 | 29 |
| 336 | Sn 56 | −0.0029 −0.0033 −0.0195 | 7.63 | 39.938 | 27 |

## The run that the report quotes

```
DAV:  23    -0.526111056307E+03    0.66241E-05   -0.11193E-04 59232   0.112E-01    0.405E-02
DAV:  24    -0.526111057240E+03   -0.93310E-06   -0.56230E-05 50976   0.712E-02    0.341E-02
DAV:  25    -0.526111053588E+03    0.36519E-05   -0.26752E-05 50736   0.728E-02    0.174E-02
DAV:  26    -0.526111050001E+03    0.35869E-05   -0.56383E-06 31248   0.366E-02    0.548E-03
DAV:  27    -0.526111052805E+03   -0.28044E-05   -0.25469E-06 26152   0.217E-02    0.457E-03
DAV:  28    -0.526111055095E+03   -0.22898E-05   -0.13133E-06 24872   0.199E-02    0.233E-03
DAV:  29    -0.526111055729E+03   -0.63390E-06   -0.10409E-06 24728   0.132E-02
   1 F= -.52611106E+03 E0= -.52609610E+03  d E =-.299068E-01  mag=    21.0000
```

```
  FREE ENERGIE OF THE ION-ELECTRON SYSTEM (eV)
  ---------------------------------------------------
  free  energy   TOTEN  =      -526.11105573 eV

  energy  without entropy=     -526.08114891  energy(sigma->0) =     -526.09610232
 POSITION                                       TOTAL-FORCE (eV/Angst)
 -----------------------------------------------------------------------------------
      7.91855      4.25837     11.02162        -0.054034     -0.079999     -0.556548
      6.02514      6.41987     10.25530         0.000389     -0.015443     -0.013108
      2.56121      2.87412      6.65899        -0.003444     -0.009405      0.032904
      8.14615      2.53224      8.20408        -0.021901      0.002371      0.010372
      9.93381      6.46613      2.80401         0.003563      0.007522      0.005016
      9.92480      4.46030      8.73457        -0.003990     -0.002007      0.002060
      8.19447      2.43119      4.80309         0.017651      0.002117      0.017762
      2.78451      4.46059      0.93668        -0.005662      0.003996      0.007744
      9.74000      6.02732      6.79116        -0.003998     -0.001615      0.018993
      5.97752      2.46302      6.53308        -0.000433     -0.005583      0.051432
      4.26531      6.43808      0.97886        -0.004591      0.002828     -0.005258
      8.09496      8.36559     11.01001        -0.005507     -0.012229      0.004882
      2.21070      2.47896     10.36237         0.017768      0.001090      0.013829
      6.42661      8.61204      5.00688         0.001908     -0.002192      0.003939
      8.06000      6.41391      8.65342        -0.024825     -0.004761      0.004529
      4.43506      7.45359      3.78856         0.001517     -0.002661      0.008385
      9.85981      8.26803      8.43834        -0.001286      0.010894      0.004216
      6.93512      7.41057      2.79857         0.002545      0.003381      0.005062
      6.69110      0.74372      1.18238        -0.011263     -0.025958     -0.049220
      5.97464      0.83947      4.29914        -0.000283     -0.022736      0.013692
      8.21785      6.64984      4.86595         0.001757     -0.004005      0.006065
      8.13389      2.82493      0.72713         0.021915     -0.007620     -0.037495
      4.36639      4.41111     10.73366         0.008375      0.013957     -0.011396
     10.00106      6.40035     10.45315        -0.001075     -0.004260     -0.004229
      9.85287      4.60770      4.56083         0.002811      0.007373      0.006486
      4.18819      2.50207      8.55487         0.022824     -0.004028     -0.009706
      8.12476      5.34549      1.35568        -0.001510      0.007180     -0.001724
      6.13830      4.48254      8.31668         0.005376     -0.001893     -0.012415
      6.51192      2.85645      2.70564        -0.019958     -0.035538     -0.124625
      5.91645      4.28755      0.61547        -0.012629      0.008466     -0.041998
      6.70528      4.55640      4.93208        -0.001105      0.021037      0.008122
      4.37008      2.95092      4.43578        -0.019303      0.000689      0.014226
      8.15757      7.57424      0.65823        -0.000333      0.004360     -0.017590
     11.75327      8.35609     10.79008         0.008666     -0.011976     -0.003807
      6.29414      2.53887     10.11063        -0.001411      0.013842     -0.000788
     11.24413      7.89752      6.15907         0.002624      0.000375      0.010542
      4.12267      6.38721      8.40542         0.021468     -0.005875     -0.000385
      2.28462      2.51604      2.75596        -0.002833     -0.005895      0.008644
      6.04793      8.46334      8.41195         0.002975     -0.011772      0.006944
      5.73862      5.43178      2.81292         0.002190      0.013996     -0.004117
      2.00664      0.60578      0.88273         0.001363      0.000774     -0.013597
      6.27703      6.57535      6.67174         0.002212      0.010313      0.031848
      4.41756      5.57249      5.25188        -0.000635      0.003115      0.006760
      4.45681      2.27891      1.22019        -0.037494     -0.005479     -0.030226
      2.33048      2.51685      8.63324         0.000651     -0.001940     -0.031687
      9.92210      6.43817      8.71518         0.013335      0.006641     -0.020633
      6.29650      2.53860      0.85506         0.112513      0.131127      0.892851
      6.16439      2.55019      8.41276        -0.002093     -0.009051     -0.025073
      6.09758      6.41169      8.54357        -0.008315      0.006579     -0.023841
      2.46272      2.73492      4.76316        -0.000257      0.002911     -0.026975
      6.28902      2.70133      4.64698         0.011280      0.008028     -0.129392
     10.33557      6.72731      4.91304        -0.004289      0.007519     -0.034343
      6.15408      6.57276      4.58390        -0.001833     -0.016454     -0.027958
      2.49361      2.50788      0.78301        -0.018703     -0.001466      0.035024
      9.85972      6.50956      0.83877        -0.001447      0.003741      0.017222
      6.36347      6.38501      1.08099        -0.011238      0.005622      0.008580
 -----------------------------------------------------------------------------------
    total drift:                               -0.008685      0.006026      0.001288
```

## Frequencies at the wave vectors that the supercell holds, in THz
